# A comparison of methods: CuBPbBr7 (part 1 of 2)

The nominal charges in CuBPbBr7 are Cu +2, B +3, Pb +2 and Br -1.

VASP's OUTCAR for polymorph S4, relaxed in r2SCAN+D3(BJ)
  FREE ENERGIE OF THE ION-ELECTRON SYSTEM (eV)
  ---------------------------------------------------
  free  energy   TOTEN  =     -1048.51919877 eV
  energy  without entropy=    -1048.51919877  energy(sigma->0) =    -1048.51919877
 Edisp (eV)   -6.25380
  in kB      -1.63043    -0.64090    -0.71341    -0.05172     0.02199    -0.00607
  external pressure =       -0.99 kB  Pullay stress =        0.00 kB
 VOLUME and BASIS-vectors are now :
 -----------------------------------------------------------------------------
  energy-cutoff  :      600.00
  volume of cell :     1878.90
      direct lattice vectors                 reciprocal lattice vectors
     4.288149108  0.006691451  0.002635703     0.233183001  0.008566408  0.007284157
    -0.683161453 18.596208710 -0.000148410    -0.000092028  0.053771126  0.013212658
    -0.523258594 -5.790081911 23.560064193    -0.000026087 -0.000000620  0.042443974
  length of vectors
     4.288155139 18.608752994 24.266756538     0.233453966  0.055370722  0.042443982

VASP's OUTCAR for polymorph S4, relaxed in r2SCAN+D4
  FREE ENERGIE OF THE ION-ELECTRON SYSTEM (eV)
  ---------------------------------------------------
  free  energy   TOTEN  =     -1047.55718659 eV
  energy  without entropy=    -1047.55718659  energy(sigma->0) =    -1047.55718659
  Edisp (eV):   -5.20926
  in kB      -1.84339    -1.00778    -1.08082    -0.01190     0.01799     0.02898
  external pressure =       -1.31 kB  Pullay stress =        0.00 kB
 VOLUME and BASIS-vectors are now :
 -----------------------------------------------------------------------------
  energy-cutoff  :      600.00
  volume of cell :     1910.05
      direct lattice vectors                 reciprocal lattice vectors
     4.309839999  0.011703828  0.004865115     0.231996728  0.008266691  0.007084718
    -0.664947483 18.635229467  0.030199063    -0.000160330  0.053635009  0.013003444
    -0.520477041 -5.764336128 23.769607913    -0.000047281 -0.000069835  0.042052559
  length of vectors
     4.309858636 18.647113568 24.464111014     0.232252047  0.055189034  0.042052644

VASP's OUTCAR for polymorph S4, relaxed in r2SCAN+rVV10
  FREE ENERGIE OF THE ION-ELECTRON SYSTEM (eV)
  ---------------------------------------------------
  free  energy   TOTEN  =     -1027.46258316 eV
  energy  without entropy=    -1027.46258316  energy(sigma->0) =    -1027.46258316
  in kB      -2.65109    -1.73030    -1.67821     0.03111    -0.02459     0.03658
  external pressure =       -2.02 kB  Pullay stress =        0.00 kB
 VOLUME and BASIS-vectors are now :
 -----------------------------------------------------------------------------
  energy-cutoff  :      600.00
  volume of cell :     1865.41
      direct lattice vectors                 reciprocal lattice vectors
     4.272872484  0.003768427  0.004774237     0.234017922  0.009145130  0.007707537
    -0.726129306 18.597551324 -0.019428505    -0.000062191  0.053781890  0.013208311
    -0.547935947 -5.766855462 23.479028799    -0.000047637  0.000042644  0.042600562
  length of vectors
     4.272876813 18.611731690 24.183086012     0.234323339  0.055380096  0.042600610

VASP's OUTCAR for polymorph S13, relaxed in r2SCAN+D3(BJ)
  FREE ENERGIE OF THE ION-ELECTRON SYSTEM (eV)
  ---------------------------------------------------
  free  energy   TOTEN  =      -349.47553685 eV
  energy  without entropy=     -349.47553685  energy(sigma->0) =     -349.47553685
 Edisp (eV)   -2.12445
  in kB      -0.81657    -0.38124    -0.66499    -0.03074    -0.03144     0.00734
  external pressure =       -0.62 kB  Pullay stress =        0.00 kB
 VOLUME and BASIS-vectors are now :
 -----------------------------------------------------------------------------
  energy-cutoff  :      600.00
  volume of cell :      615.55
      direct lattice vectors                 reciprocal lattice vectors
     4.227163390 -0.009658394 -0.004642844     0.236647517  0.026790883  0.019161636
    -0.689884285  6.086253383  0.010609755     0.000386262  0.164331351  0.009824602
    -1.776251494 -1.426570770 23.931390629     0.000045740 -0.000067657  0.041785483
  length of vectors
     4.227176973  6.125237394 24.039584667     0.238928791  0.164625225  0.041785563

VASP's OUTCAR for polymorph S13, relaxed in r2SCAN+D4
  FREE ENERGIE OF THE ION-ELECTRON SYSTEM (eV)
  ---------------------------------------------------
  free  energy   TOTEN  =      -349.14875074 eV
  energy  without entropy=     -349.14875074  energy(sigma->0) =     -349.14875074
  Edisp (eV):   -1.77401
  in kB      -0.59296    -0.12331    -0.47954    -0.04048    -0.01099     0.03496
  external pressure =       -0.40 kB  Pullay stress =        0.00 kB
 VOLUME and BASIS-vectors are now :
 -----------------------------------------------------------------------------
  energy-cutoff  :      600.00
  volume of cell :      623.24
      direct lattice vectors                 reciprocal lattice vectors
     4.234100496 -0.016209495 -0.008693499     0.236320751  0.027107409  0.019142129
    -0.700477766  6.091036423  0.022213749     0.000648045  0.164215785  0.009436172
    -1.799689454 -1.382063892 24.175373962     0.000084386 -0.000141143  0.041362620
  length of vectors
     4.234140448  6.131222330 24.281632748     0.238639331  0.164487949  0.041362947

VASP's OUTCAR for polymorph S13, relaxed in r2SCAN+rVV10
  FREE ENERGIE OF THE ION-ELECTRON SYSTEM (eV)
  ---------------------------------------------------
  free  energy   TOTEN  =      -342.46871106 eV
  energy  without entropy=     -342.46871106  energy(sigma->0) =     -342.46871106
  in kB      -0.85648    -0.49817    -0.90924    -0.07519    -0.06623    -0.06014
  external pressure =       -0.75 kB  Pullay stress =        0.00 kB
 VOLUME and BASIS-vectors are now :
 -----------------------------------------------------------------------------
  energy-cutoff  :      600.00
  volume of cell :      606.33
      direct lattice vectors                 reciprocal lattice vectors
     4.202851821  0.017426311  0.016085361     0.237743939  0.027245674  0.020059301
    -0.697265033  6.081881490  0.003268964    -0.000720958  0.164334590  0.010340623
    -1.827897724 -1.499378565 23.700885458    -0.000161253 -0.000041157  0.042177476
  length of vectors
     4.202918730  6.121721300 23.818507880     0.240139299  0.164661184  0.042177805

VASP's OUTCAR for polymorph S41, relaxed in r2SCAN+D3(BJ)
  FREE ENERGIE OF THE ION-ELECTRON SYSTEM (eV)
  ---------------------------------------------------
  free  energy   TOTEN  =      -349.42935890 eV
  energy  without entropy=     -349.42935890  energy(sigma->0) =     -349.42935890
 Edisp (eV)   -2.08218
  in kB      -1.53608    -0.06308    -1.45230     0.12724    -0.00665     0.01008
  external pressure =       -1.02 kB  Pullay stress =        0.00 kB
 VOLUME and BASIS-vectors are now :
 -----------------------------------------------------------------------------
  energy-cutoff  :      600.00
  volume of cell :      628.75
      direct lattice vectors                 reciprocal lattice vectors
     4.195970797  0.000000000  0.000000000     0.238323870 -0.025426654 -0.008518959
     0.647024589  6.064557414 -0.000000000     0.000000000  0.164892494 -0.016524452
     1.147385388  2.476116465 24.708414715     0.000000000  0.000000000  0.040472042
  length of vectors
     4.195970797  6.098975115 24.858668582     0.239827760  0.165718413  0.040472042

VASP's OUTCAR for polymorph S41, relaxed in r2SCAN+D4
  FREE ENERGIE OF THE ION-ELECTRON SYSTEM (eV)
  ---------------------------------------------------
  free  energy   TOTEN  =      -349.10989058 eV
  energy  without entropy=     -349.10989058  energy(sigma->0) =     -349.10989058
  Edisp (eV):   -1.74653
  in kB      -1.20285     0.23131    -1.02680     0.05837     0.01535    -0.02189
  external pressure =       -0.67 kB  Pullay stress =        0.00 kB
 VOLUME and BASIS-vectors are now :
 -----------------------------------------------------------------------------
  energy-cutoff  :      600.00
  volume of cell :      634.13
      direct lattice vectors                 reciprocal lattice vectors
     4.207725469  0.028641533 -0.000361469     0.237822342 -0.024237672 -0.008515020
     0.619393813  6.074887552  0.007581268    -0.001122798  0.164746696 -0.016118833
     1.137314540  2.436947707 24.828230417     0.000003805 -0.000050658  0.040281531
  length of vectors
     4.207822963  6.106387224 24.973450385     0.239205846  0.165537160  0.040281563

VASP's OUTCAR for polymorph S41, relaxed in r2SCAN+rVV10
  FREE ENERGIE OF THE ION-ELECTRON SYSTEM (eV)
  ---------------------------------------------------
  free  energy   TOTEN  =      -342.43596462 eV
  energy  without entropy=     -342.43596462  energy(sigma->0) =     -342.43596462
  in kB      -1.29256    -1.30581    -1.21080     0.00310     0.04095    -0.02400
  external pressure =       -1.27 kB  Pullay stress =        0.00 kB
 VOLUME and BASIS-vectors are now :
 -----------------------------------------------------------------------------
  energy-cutoff  :      600.00
  volume of cell :      604.51
      direct lattice vectors                 reciprocal lattice vectors
     4.216068733  0.006425595 -0.002177114     0.237215292 -0.021070833 -0.008918217
     0.539541648  6.075689765 -0.003623578    -0.000259527  0.164603411 -0.016770049
     1.101012776  2.406211890 23.600702439     0.000021843  0.000023329  0.042368223
  length of vectors
     4.216074192  6.099600351 23.748583967     0.238316196  0.165455688  0.042368235

VASP's OUTCAR for polymorph S11, relaxed in r2SCAN+D3(BJ)
  FREE ENERGIE OF THE ION-ELECTRON SYSTEM (eV)
  ---------------------------------------------------
  free  energy   TOTEN  =      -349.47739142 eV
  energy  without entropy=     -349.47739142  energy(sigma->0) =     -349.47739142
 Edisp (eV)   -2.12247
  in kB      -1.07193    -0.66959    -0.89306    -0.03219     0.02984     0.03607
  external pressure =       -0.88 kB  Pullay stress =        0.00 kB
 VOLUME and BASIS-vectors are now :
 -----------------------------------------------------------------------------
  energy-cutoff  :      600.00
  volume of cell :      616.07
      direct lattice vectors                 reciprocal lattice vectors
     4.232957709 -0.010630313  0.004321917     0.236307188  0.026857380  0.001658425
    -0.692246499  6.091173968 -0.006121821     0.000401476  0.164228374  0.010728421
     0.009719656 -1.561453592 23.902033102    -0.000042626  0.000037206  0.041839893
  length of vectors
     4.232973263  6.130386856 23.952983492     0.237834305  0.164578915  0.041839931

VASP's OUTCAR for polymorph S11, relaxed in r2SCAN+D4
  FREE ENERGIE OF THE ION-ELECTRON SYSTEM (eV)
  ---------------------------------------------------
  free  energy   TOTEN  =      -349.14916076 eV
  energy  without entropy=     -349.14916076  energy(sigma->0) =     -349.14916076
  Edisp (eV):   -1.75700
  in kB      -1.36582    -0.83947    -1.27672    -0.06220    -0.00878    -0.00724
  external pressure =       -1.16 kB  Pullay stress =        0.00 kB
 VOLUME and BASIS-vectors are now :
 -----------------------------------------------------------------------------
  energy-cutoff  :      600.00
  volume of cell :      629.67
      direct lattice vectors                 reciprocal lattice vectors
     4.241072216 -0.022605397  0.011507013     0.235932522  0.027532808  0.001349297
    -0.710855377  6.093042417 -0.033101568     0.000845273  0.164281033  0.011190910
     0.054436810 -1.661793370 24.390788151    -0.000110160  0.000209962  0.041013636
  length of vectors
     4.241148071  6.134458165 24.447393873     0.237537431  0.164663927  0.041014322

VASP's OUTCAR for polymorph S11, relaxed in r2SCAN+rVV10
  FREE ENERGIE OF THE ION-ELECTRON SYSTEM (eV)
  ---------------------------------------------------
  free  energy   TOTEN  =      -342.47134853 eV
  energy  without entropy=     -342.47134853  energy(sigma->0) =     -342.47134853
  in kB      -1.00808    -0.61097    -0.85392     0.00984    -0.08721     0.02081
  external pressure =       -0.82 kB  Pullay stress =        0.00 kB
 VOLUME and BASIS-vectors are now :
 -----------------------------------------------------------------------------
  energy-cutoff  :      600.00
  volume of cell :      605.96
      direct lattice vectors                 reciprocal lattice vectors
     4.209558103 -0.015275271 -0.018493998     0.237459804 -0.027139845  0.000833359
     0.695236619  6.082998460  0.001062034     0.000549807  0.164331621 -0.010585461
     0.091100723  1.523437332 23.654994452     0.000185627 -0.000028596  0.042275497
  length of vectors
     4.209626442  6.122599558 23.704175227     0.239007164  0.164673118  0.042275915

VASP's OUTCAR for polymorph S7, relaxed in r2SCAN+D3(BJ)
  FREE ENERGIE OF THE ION-ELECTRON SYSTEM (eV)
  ---------------------------------------------------
  free  energy   TOTEN  =      -349.47473165 eV
  energy  without entropy=     -349.47473165  energy(sigma->0) =     -349.47473165
 Edisp (eV)   -2.11560
  in kB      -1.19023    -0.75725    -1.02110     0.05251     0.03948    -0.01381
  external pressure =       -0.99 kB  Pullay stress =        0.00 kB
 VOLUME and BASIS-vectors are now :
 -----------------------------------------------------------------------------
  energy-cutoff  :      600.00
  volume of cell :      618.08
      direct lattice vectors                 reciprocal lattice vectors
     4.229374177  0.013193783 -0.006055403     0.236518489 -0.027310096 -0.005801962
     0.703485888  6.093542802 -0.004795343    -0.000512438  0.164167134 -0.000215786
     0.592357185  0.033382801 23.990458209     0.000059597  0.000025921  0.041681731
  length of vectors
     4.229399092  6.134018200 23.997793367     0.238160660  0.164168076  0.041681782

VASP's OUTCAR for polymorph S7, relaxed in r2SCAN+D4
  FREE ENERGIE OF THE ION-ELECTRON SYSTEM (eV)
  ---------------------------------------------------
  free  energy   TOTEN  =      -349.14852356 eV
  energy  without entropy=     -349.14852356  energy(sigma->0) =     -349.14852356
  Edisp (eV):   -1.77164
  in kB      -0.77425    -0.33984    -0.61419     0.05177     0.02404     0.02681
  external pressure =       -0.58 kB  Pullay stress =        0.00 kB
 VOLUME and BASIS-vectors are now :
 -----------------------------------------------------------------------------
  energy-cutoff  :      600.00
  volume of cell :      624.12
      direct lattice vectors                 reciprocal lattice vectors
     4.231842573  0.019599168 -0.010447475     0.236418012 -0.027646622 -0.005555854
     0.713160153  6.101548888 -0.014995005    -0.000759370  0.163981655  0.000035568
     0.567995773 -0.002615026 24.182913052     0.000101666  0.000089736  0.041349133
  length of vectors
     4.231900854  6.143103539 24.189582669     0.238093846  0.163983417  0.041349355

VASP's OUTCAR for polymorph S7, relaxed in r2SCAN+rVV10
  FREE ENERGIE OF THE ION-ELECTRON SYSTEM (eV)
  ---------------------------------------------------
  free  energy   TOTEN  =      -342.46761131 eV
  energy  without entropy=     -342.46761131  energy(sigma->0) =     -342.46761131
  in kB      -0.89181    -0.54144    -0.98487     0.08858     0.04114    -0.08156
  external pressure =       -0.81 kB  Pullay stress =        0.00 kB
 VOLUME and BASIS-vectors are now :
 -----------------------------------------------------------------------------
  energy-cutoff  :      600.00
  volume of cell :      606.52
      direct lattice vectors                 reciprocal lattice vectors
     4.201889852 -0.018081905  0.004124073     0.237875096 -0.027625310 -0.005933088
     0.706121906  6.081306923 -0.004916831     0.000707731  0.164355779 -0.000471284
     0.599338514  0.065448392 23.724522859    -0.000041204  0.000038864  0.042151413
  length of vectors
     4.201930781  6.122166791 23.732182264     0.239547324  0.164357979  0.042151451

VASP's OUTCAR for polymorph S5, relaxed in r2SCAN+D3(BJ)
  FREE ENERGIE OF THE ION-ELECTRON SYSTEM (eV)
  ---------------------------------------------------
  free  energy   TOTEN  =     -1048.47143255 eV
  energy  without entropy=    -1048.47143255  energy(sigma->0) =    -1048.47143255
 Edisp (eV)   -6.20441
  in kB      -2.39527    -1.53089    -1.49091    -0.02758     0.02018    -0.02398
  external pressure =       -1.81 kB  Pullay stress =        0.00 kB
 VOLUME and BASIS-vectors are now :
 -----------------------------------------------------------------------------
  energy-cutoff  :      600.00
  volume of cell :     1893.21
      direct lattice vectors                 reciprocal lattice vectors
     4.293514764  0.013320310  0.007486781     0.232865418  0.008920716  0.009358000
    -0.714243913 18.637938488  0.006298771    -0.000188153  0.053642580  0.012462392
    -0.739893113 -5.497546385 23.652229446    -0.000073660 -0.000017109  0.042273032
  length of vectors
     4.293541954 18.651620174 24.293999585     0.233224043  0.055071527  0.042273099

VASP's OUTCAR for polymorph S5, relaxed in r2SCAN+D4
  FREE ENERGIE OF THE ION-ELECTRON SYSTEM (eV)
  ---------------------------------------------------
  free  energy   TOTEN  =     -1047.51467765 eV
  energy  without entropy=    -1047.51467765  energy(sigma->0) =    -1047.51467765
  Edisp (eV):   -5.19567
  in kB      -2.16667    -1.50923    -1.49641    -0.00642    -0.00323     0.02897
  external pressure =       -1.72 kB  Pullay stress =        0.00 kB
 VOLUME and BASIS-vectors are now :
 -----------------------------------------------------------------------------
  energy-cutoff  :      600.00
  volume of cell :     1914.99
      direct lattice vectors                 reciprocal lattice vectors
     4.308247316  0.016359289  0.006850209     0.232064968  0.008734460  0.009318732
    -0.703637054 18.660849899  0.031877843    -0.000222940  0.053558699  0.012306178
    -0.749933563 -5.472882685 23.805382976    -0.000066480 -0.000074234  0.041988145
  length of vectors
     4.308283822 18.674138273 24.437903017     0.232416176  0.054954763  0.041988263

VASP's OUTCAR for polymorph S5, relaxed in r2SCAN+rVV10
  FREE ENERGIE OF THE ION-ELECTRON SYSTEM (eV)
  ---------------------------------------------------
  free  energy   TOTEN  =     -1027.42528943 eV
  energy  without entropy=    -1027.42528943  energy(sigma->0) =    -1027.42528943
  in kB      -2.30404    -1.26468    -1.24927    -0.01649    -0.01768     0.02782
  external pressure =       -1.61 kB  Pullay stress =        0.00 kB
 VOLUME and BASIS-vectors are now :
 -----------------------------------------------------------------------------
  energy-cutoff  :      600.00
  volume of cell :     1860.64
      direct lattice vectors                 reciprocal lattice vectors
     4.263246616  0.002301365  0.000648617     0.234556222  0.009811716  0.009869174
    -0.776941208 18.597316562 -0.023830892    -0.000030939  0.053785944  0.012515682
    -0.759184288 -5.462729922 23.474118445    -0.000006512  0.000054332  0.042612542
  length of vectors
     4.263247286 18.613553902 24.113316150     0.234968703  0.055222921  0.042612577

VASP's OUTCAR for polymorph S9, relaxed in r2SCAN+D3(BJ)
  FREE ENERGIE OF THE ION-ELECTRON SYSTEM (eV)
  ---------------------------------------------------
  free  energy   TOTEN  =      -349.47766305 eV
  energy  without entropy=     -349.47766305  energy(sigma->0) =     -349.47766305
 Edisp (eV)   -2.11568
  in kB      -1.20249    -0.77154    -1.02991     0.04718    -0.02647     0.04665
  external pressure =       -1.00 kB  Pullay stress =        0.00 kB
 VOLUME and BASIS-vectors are now :
 -----------------------------------------------------------------------------
  energy-cutoff  :      600.00
  volume of cell :      617.99
      direct lattice vectors                 reciprocal lattice vectors
     4.229293614  0.013084874  0.004156343     0.236548572 -0.027078886 -0.019016867
     0.697709903  6.091561131  0.004711224    -0.000508820  0.164219221  0.000760541
     1.917230125 -0.105200409 23.997999599    -0.000040869 -0.000027549  0.041673284
  length of vectors
     4.229315897  6.131389591 24.074692589     0.238851699  0.164221771  0.041673313

VASP's OUTCAR for polymorph S9, relaxed in r2SCAN+D4
  FREE ENERGIE OF THE ION-ELECTRON SYSTEM (eV)
  ---------------------------------------------------
  free  energy   TOTEN  =      -349.15172043 eV
  energy  without entropy=     -349.15172043  energy(sigma->0) =     -349.15172043
  Edisp (eV):   -1.76906
  in kB      -0.73900    -0.27254    -0.71558    -0.01096     0.01054    -0.06744
  external pressure =       -0.58 kB  Pullay stress =        0.00 kB
 VOLUME and BASIS-vectors are now :
 -----------------------------------------------------------------------------
  energy-cutoff  :      600.00
  volume of cell :      625.04
      direct lattice vectors                 reciprocal lattice vectors
     4.231851473  0.020918437  0.008100045     0.236475371 -0.027473876 -0.019004447
     0.709460816  6.096848607  0.013993940    -0.000812229  0.164112471  0.000525647
     1.940402246 -0.068046386 24.243106454    -0.000078542 -0.000085552  0.041254886
  length of vectors
     4.231910925  6.138004026 24.320731932     0.238823332  0.164115323  0.041255049

VASP's OUTCAR for polymorph S9, relaxed in r2SCAN+rVV10
  FREE ENERGIE OF THE ION-ELECTRON SYSTEM (eV)
  ---------------------------------------------------
  free  energy   TOTEN  =      -342.47073161 eV
  energy  without entropy=     -342.47073161  energy(sigma->0) =     -342.47073161
  in kB      -0.92940    -0.50229    -0.93095     0.08490    -0.07448     0.07934
  external pressure =       -0.79 kB  Pullay stress =        0.00 kB
 VOLUME and BASIS-vectors are now :
 -----------------------------------------------------------------------------
  energy-cutoff  :      600.00
  volume of cell :      606.40
      direct lattice vectors                 reciprocal lattice vectors
     4.202075714 -0.017839965 -0.015908438     0.237785891 -0.027372011 -0.019949561
     0.700249601  6.080386513  0.003863049     0.000701865  0.164381731  0.001051379
     1.971128643 -0.160091518 23.714236759     0.000159402 -0.000045140  0.042155208
  length of vectors
     4.202143697  6.120577144 23.796554425     0.240186057  0.164386591  0.042155533

VASP's OUTCAR for polymorph S8, relaxed in r2SCAN+D3(BJ)
  FREE ENERGIE OF THE ION-ELECTRON SYSTEM (eV)
  ---------------------------------------------------
  free  energy   TOTEN  =      -349.47839715 eV
  energy  without entropy=     -349.47839715  energy(sigma->0) =     -349.47839715
 Edisp (eV)   -2.13018
  in kB      -0.72773    -0.19767    -0.54558    -0.01951    -0.05267    -0.07190
  external pressure =       -0.49 kB  Pullay stress =        0.00 kB
 VOLUME and BASIS-vectors are now :
 -----------------------------------------------------------------------------
  energy-cutoff  :      600.00
  volume of cell :      613.85
      direct lattice vectors                 reciprocal lattice vectors
     4.225009455  0.007458457  0.005852058     0.236755407 -0.027006483 -0.015790050
     0.695515416  6.091084117  0.010657047    -0.000274988  0.164224632 -0.010771433
     1.770361351  1.568110974 23.862714293    -0.000057939 -0.000066719  0.041915064
  length of vectors
     4.225020091  6.130673779 23.979622281     0.238813313  0.164577730  0.041915157

VASP's OUTCAR for polymorph S8, relaxed in r2SCAN+D4
  FREE ENERGIE OF THE ION-ELECTRON SYSTEM (eV)
  ---------------------------------------------------
  free  energy   TOTEN  =      -349.15114525 eV
  energy  without entropy=     -349.15114525  energy(sigma->0) =     -349.15114525
  Edisp (eV):   -1.76421
  in kB      -1.22122    -0.83987    -1.06997     0.08728    -0.02124     0.02014
  external pressure =       -1.04 kB  Pullay stress =        0.00 kB
 VOLUME and BASIS-vectors are now :
 -----------------------------------------------------------------------------
  energy-cutoff  :      600.00
  volume of cell :      626.87
      direct lattice vectors                 reciprocal lattice vectors
     4.236294815  0.020319008  0.010527361     0.236227129 -0.027655593 -0.015751909
     0.715946131  6.104512126  0.019172150    -0.000759474  0.163936238 -0.010797309
     1.805960429  1.606406084 24.263137646    -0.000101895 -0.000117539  0.041230151
  length of vectors
     4.236356624  6.146382247 24.383229524     0.238361513  0.164293179  0.041230445

VASP's OUTCAR for polymorph S8, relaxed in r2SCAN+rVV10
  FREE ENERGIE OF THE ION-ELECTRON SYSTEM (eV)
  ---------------------------------------------------
  free  energy   TOTEN  =      -342.47295889 eV
  energy  without entropy=     -342.47295889  energy(sigma->0) =     -342.47295889
  in kB      -1.36327    -1.02208    -1.23333    -0.02585    -0.05062     0.02986
  external pressure =       -1.21 kB  Pullay stress =        0.00 kB
 VOLUME and BASIS-vectors are now :
 -----------------------------------------------------------------------------
  energy-cutoff  :      600.00
  volume of cell :      607.55
      direct lattice vectors                 reciprocal lattice vectors
     4.210910116 -0.017090752 -0.006159547     0.237343104 -0.027566676 -0.015973246
     0.707165967  6.087977769  0.000980051     0.000650963  0.164184237 -0.010533891
     1.769768161  1.512656703 23.686065487     0.000061694 -0.000013962  0.042215198
  length of vectors
     4.210949303  6.128911647 23.800208149     0.239471951  0.164523100  0.042215245

VASP's OUTCAR for polymorph S6, relaxed in r2SCAN+D3(BJ)
  FREE ENERGIE OF THE ION-ELECTRON SYSTEM (eV)
  ---------------------------------------------------
  free  energy   TOTEN  =      -349.47782015 eV
  energy  without entropy=     -349.47782015  energy(sigma->0) =     -349.47782015
 Edisp (eV)   -2.12474
  in kB      -0.82500    -0.24849    -0.61635     0.06366    -0.07875     0.09217
  external pressure =       -0.56 kB  Pullay stress =        0.00 kB
 VOLUME and BASIS-vectors are now :
 -----------------------------------------------------------------------------
  energy-cutoff  :      600.00
  volume of cell :      615.46
      direct lattice vectors                 reciprocal lattice vectors
     4.227375235 -0.012605737 -0.007288748     0.236660675  0.027251158  0.015085631
    -0.702335048  6.094456138  0.008889253     0.000525624  0.164113459  0.021023743
    -1.171115955 -3.057331205 23.895115652     0.000071993 -0.000052740  0.041846337
  length of vectors
     4.227400313  6.134798217 24.118361028     0.238701648  0.165455437  0.041846432

VASP's OUTCAR for polymorph S6, relaxed in r2SCAN+D4
  FREE ENERGIE OF THE ION-ELECTRON SYSTEM (eV)
  ---------------------------------------------------
  free  energy   TOTEN  =      -349.15142668 eV
  energy  without entropy=     -349.15142668  energy(sigma->0) =     -349.15142668
  Edisp (eV):   -1.76986
  in kB      -1.02647    -0.61095    -0.87775    -0.04012    -0.01896     0.00879
  external pressure =       -0.84 kB  Pullay stress =        0.00 kB
 VOLUME and BASIS-vectors are now :
 -----------------------------------------------------------------------------
  energy-cutoff  :      600.00
  volume of cell :      624.79
      direct lattice vectors                 reciprocal lattice vectors
     4.237213712 -0.022785383 -0.009397884     0.236186741  0.027758958  0.015024783
    -0.718671846  6.108157427  0.012291522     0.000926688  0.163782830  0.020719549
    -1.178136467 -3.048830547 24.152932621     0.000091428 -0.000072549  0.041398142
  length of vectors
     4.237285397  6.150303038 24.373090231     0.238286552  0.165090805  0.041398306

VASP's OUTCAR for polymorph S6, relaxed in r2SCAN+rVV10
  FREE ENERGIE OF THE ION-ELECTRON SYSTEM (eV)
  ---------------------------------------------------
  free  energy   TOTEN  =      -342.47149155 eV
  energy  without entropy=     -342.47149155  energy(sigma->0) =     -342.47149155
  in kB      -0.75165    -0.41290    -0.69617    -0.07010    -0.01528    -0.07632
  external pressure =       -0.62 kB  Pullay stress =        0.00 kB
 VOLUME and BASIS-vectors are now :
 -----------------------------------------------------------------------------
  energy-cutoff  :      600.00
  volume of cell :      604.37
      direct lattice vectors                 reciprocal lattice vectors
     4.203468708  0.016325247  0.005903600     0.237770571  0.027500874  0.015225479
    -0.703853588  6.085888400 -0.000760432    -0.000668047  0.164239971  0.021487764
    -1.154156859 -3.093946213 23.612442951    -0.000059469 -0.000001586  0.042347438
  length of vectors
     4.203504555  6.126454772 23.842232348     0.239839442  0.165640992  0.042347479

VASP's OUTCAR for polymorph S50, relaxed in r2SCAN+D3(BJ)
  FREE ENERGIE OF THE ION-ELECTRON SYSTEM (eV)
  ---------------------------------------------------
  free  energy   TOTEN  =      -698.86465746 eV
  energy  without entropy=     -698.86465746  energy(sigma->0) =     -698.86465746
 Edisp (eV)   -4.19998
  in kB      -1.09539    -1.46267    -1.21857     0.00577     0.03015    -0.05163
  external pressure =       -1.26 kB  Pullay stress =        0.00 kB
 VOLUME and BASIS-vectors are now :
 -----------------------------------------------------------------------------
  energy-cutoff  :      600.00
  volume of cell :     1245.45
      direct lattice vectors                 reciprocal lattice vectors
     4.208024500 -0.012062607 -0.009581756     0.237537602 -0.030334965 -0.007308938
     1.562879224 12.257709251 -0.081351456     0.000221042  0.081516314 -0.005547024
     0.951609658  1.639031323 24.124314070     0.000095091  0.000262839  0.041430347
  length of vectors
     4.208052698 12.357210269 24.198646945     0.239578261  0.081705127  0.041431290

VASP's OUTCAR for polymorph S50, relaxed in r2SCAN+D4
  FREE ENERGIE OF THE ION-ELECTRON SYSTEM (eV)
  ---------------------------------------------------
  free  energy   TOTEN  =      -698.22299427 eV
  energy  without entropy=     -698.22299427  energy(sigma->0) =     -698.22299427
  Edisp (eV):   -3.49598
  in kB      -1.40836    -1.45596    -1.46123     0.03532     0.02237    -0.03592
  external pressure =       -1.44 kB  Pullay stress =        0.00 kB
 VOLUME and BASIS-vectors are now :
 -----------------------------------------------------------------------------
  energy-cutoff  :      600.00
  volume of cell :     1267.14
      direct lattice vectors                 reciprocal lattice vectors
     4.226093866 -0.022694885  0.000531336     0.236454301 -0.031958261 -0.006320556
     1.654491597 12.264120558 -0.115228443     0.000438008  0.081423679 -0.005949091
     0.893036459  1.778962554 24.413954615    -0.000003079  0.000384997  0.040932240
  length of vectors
     4.226154837 12.375753436 24.494966867     0.238687905  0.081641895  0.040934051
